# More states and competing phases in DFT: K6Rb6Tl6Hg7Au7F32

DFT here is VASP in r²SCAN+rVV10.

S2, as DFT relaxed it:
P1; a 6.869, b 11.234, c 16.810, α 71.1, β 80.2, γ 85.2
K 0.304 0.493 0.866
K 0.415 0.155 0.926
K 0.626 0.711 0.406
K 0.354 0.820 0.039
K 0.366 0.866 0.812
K 0.607 0.989 0.544
Rb 0.893 0.732 0.731
Rb 0.912 0.763 0.957
Rb 0.984 0.515 0.559
Rb 0.108 0.088 0.592
Rb 0.092 0.862 0.464
Rb 0.873 0.374 0.795
Tl 0.440 0.332 0.628
Tl 0.443 0.660 0.641
Tl 0.786 0.061 0.783
Tl 0.136 0.680 0.269
Tl 0.826 0.395 0.010
Tl 0.779 0.315 0.443
Hg 0.725 0.921 0.163
Hg 0.929 0.080 0.017
Hg 0.309 0.279 0.384
Hg 0.236 0.059 0.185
Hg 0.333 0.496 0.071
Hg 0.771 0.576 0.177
Hg 0.576 0.067 0.312
Au 0.008 0.146 0.301
Au 0.399 0.502 0.244
Au 0.688 0.321 0.278
Au 0.389 0.269 0.205
Au 0.028 0.416 0.287
Au 0.047 0.329 0.138
Au 0.776 0.162 0.149
F 0.466 0.222 0.498
F 0.297 0.653 0.952
F 0.016 0.915 0.784
F 0.548 0.200 0.767
F 0.425 0.024 0.078
F 0.925 0.547 0.891
F 0.752 0.222 0.582
F 0.664 0.775 0.106
F 0.019 0.689 0.397
F 0.646 0.572 0.039
F 0.449 0.896 0.280
F 0.335 0.656 0.530
F 0.926 0.109 0.445
F 0.083 0.336 0.482
F 0.008 0.196 0.716
F 0.797 0.133 0.892
F 0.067 0.658 0.113
F 0.343 0.053 0.432
F 0.139 0.981 0.945
F 0.587 0.367 0.946
F 0.730 0.747 0.580
F 0.278 0.841 0.623
F 0.078 0.280 0.937
F 0.181 0.548 0.712
F 0.118 0.878 0.183
F 0.605 0.927 0.890
F 0.806 0.725 0.258
F 0.497 0.679 0.760
F 0.626 0.488 0.676
F 0.663 0.476 0.488
F 0.682 0.968 0.701
F 0.733 0.926 0.402
Rb has 7 or 8 F at 2.65–3.23 Å (uncounted ones from 3.28); K has 5 to 8 F at 2.51–3.15 Å (uncounted ones from 3.07); Tl has 3 to 6 F at 2.14–2.81 Å (uncounted ones from 2.83); Hg has 3 or 4 F at 2.15–2.67 Å (uncounted ones from 2.77); Au has 0 or 1 F at 2.30 Å.

The relaxation of S2 on the coarser k-mesh, printed by the script:
step    energy/eV  volume/Å³  force/(eV/Å)  pressure/GPa  cycles
   1  -1362.45268   1206.185        0.4296          1.57      32
   2  -1362.39986   1182.217        0.4348         2.279       5
   3  -1362.65245   1209.243        0.2453         0.727      16
   4  -1362.65234   1209.243        0.2454          0.74      26
   5  -1362.60561   1233.585        0.2335         0.056      16
   6  -1362.72764   1208.205        0.0428         0.073      26
   7   -1362.7292   1208.738        0.0394         0.039      41

VASP's OSZICAR for S2, on the final 5×3×2 k-mesh:
       N       E                     dE             d eps       ncg     rms          rms(c)
DAV:   1    -0.138123030927E+04   -0.13812E+04   -0.50431E+01 23370   0.361E+01    0.460E+01
DAV:   2    -0.138855004170E+04   -0.73197E+01   -0.46169E+01 24990   0.313E+01    0.301E+01
DAV:   3    -0.137308557417E+04    0.15464E+02   -0.24808E+01 24210   0.181E+01    0.206E+01
DAV:   4    -0.136282629578E+04    0.10259E+02   -0.40588E+01 25050   0.146E+01    0.648E+00
DAV:   5    -0.136308625763E+04   -0.25996E+00   -0.44507E+00 24070   0.573E+00    0.540E+00
DAV:   6    -0.136309917567E+04   -0.12918E-01   -0.11612E+00 25140   0.482E+00    0.365E+00
DAV:   7    -0.136270714205E+04    0.39203E+00   -0.39175E-01 25230   0.422E+00    0.139E+00
DAV:   8    -0.136271011488E+04   -0.29728E-02   -0.67864E-01 25330   0.324E+00    0.184E+00
DAV:   9    -0.136269842955E+04    0.11685E-01   -0.10179E-01 24910   0.147E+00    0.137E+00
DAV:  10    -0.136268911069E+04    0.93189E-02   -0.94371E-02 26560   0.140E+00    0.635E-01
DAV:  11    -0.136268181855E+04    0.72921E-02   -0.28473E-02 24590   0.882E-01    0.459E-01
DAV:  12    -0.136267855871E+04    0.32598E-02   -0.15054E-02 25020   0.460E-01    0.362E-01
DAV:  13    -0.136267817138E+04    0.38732E-03   -0.62204E-03 23510   0.219E-01    0.363E-01
DAV:  14    -0.136267829000E+04   -0.11862E-03   -0.69403E-04 21230   0.102E-01    0.435E-01
DAV:  15    -0.136267817168E+04    0.11832E-03   -0.35463E-04 20910   0.108E-01    0.374E-01
DAV:  16    -0.136267779306E+04    0.37862E-03   -0.98447E-04 21490   0.257E-01    0.306E-01
DAV:  17    -0.136267782840E+04   -0.35341E-04   -0.56869E-04 19390   0.985E-02    0.292E-01
DAV:  18    -0.136267790284E+04   -0.74437E-04   -0.65477E-05 13030   0.442E-02    0.306E-01
DAV:  19    -0.136267782695E+04    0.75888E-04   -0.28132E-05 10980   0.456E-02    0.293E-01
DAV:  20    -0.136267782325E+04    0.36965E-05   -0.16535E-05  9410   0.168E-02
   1 F= -.13626778E+04 E0= -.13626673E+04  d E =-.209977E-01

S208, as DFT relaxed it:
P1; a 6.711, b 11.168, c 17.103, α 105.7, β 98.6, γ 94.2
K 0.622 0.896 0.592
K 0.084 0.748 0.535
K 0.372 0.150 0.992
K 0.842 0.804 0.191
K 0.409 0.292 0.250
K 0.607 0.508 0.484
Rb 0.296 0.610 0.142
Rb 0.450 0.085 0.388
Rb 0.875 0.516 0.272
Rb 0.900 0.277 0.038
Rb 0.924 0.920 0.397
Rb 0.383 0.944 0.131
Tl 0.404 0.705 0.361
Tl 0.880 0.149 0.219
Tl 0.230 0.056 0.765
Tl 0.796 0.597 0.997
Tl 0.099 0.172 0.590
Tl 0.094 0.377 0.462
Hg 0.734 0.937 0.835
Hg 0.872 0.908 0.989
Hg 0.625 0.258 0.628
Hg 0.283 0.792 0.869
Hg 0.310 0.421 0.922
Hg 0.768 0.248 0.810
Hg 0.491 0.630 0.687
Au 0.008 0.641 0.736
Au 0.379 0.287 0.753
Au 0.694 0.467 0.763
Au 0.347 0.548 0.806
Au 0.017 0.363 0.713
Au 0.037 0.574 0.886
Au 0.723 0.712 0.858
F 0.757 0.165 0.519
F 0.055 0.227 0.884
F 0.045 0.307 0.198
F 0.723 0.028 0.276
F 0.139 0.969 0.862
F 0.876 0.548 0.113
F 0.127 0.151 0.461
F 0.601 0.122 0.875
F 0.359 0.325 0.394
F 0.649 0.382 0.945
F 0.406 0.871 0.736
F 0.342 0.865 0.451
F 0.845 0.671 0.626
F 0.407 0.083 0.586
F 0.161 0.075 0.249
F 0.789 0.971 0.118
F 0.826 0.031 0.742
F 0.445 0.400 0.581
F 0.090 0.072 0.058
F 0.562 0.687 0.056
F 0.705 0.714 0.439
F 0.201 0.590 0.407
F 0.295 0.381 0.039
F 0.124 0.735 0.284
F 0.038 0.778 0.068
F 0.623 0.195 0.140
F 0.467 0.926 0.976
F 0.463 0.532 0.279
F 0.565 0.789 0.285
F 0.986 0.972 0.570
F 0.807 0.297 0.321
F 0.422 0.676 0.576
Rb has 6 to 8 F at 2.68–3.21 Å; K has 5 to 7 F at 2.48–3.10 Å (uncounted ones from 3.15); Tl has 3 to 6 F at 2.14–2.74 Å (uncounted ones from 2.81); Hg has 1 to 4 F at 2.10–2.67 Å (uncounted ones from 2.66); Au has 0 or 1 F at 2.15 Å; Tl–Au contacts of 2.64 Å.

The relaxation of S208 on the coarser k-mesh, printed by the script:
step    energy/eV  volume/Å³  force/(eV/Å)  pressure/GPa  cycles
   1  -1361.77572    1213.32        0.4352         1.512      17
   2  -1361.77572    1213.32        0.4352         1.512      17
   3  -1361.72963   1237.737        0.4303         0.866      16
   4  -1362.01547   1212.715        0.1845          0.59      31
   5   -1362.0781    1214.41        0.1275         0.003      30
   6   -1362.0914   1214.672        0.0939        -0.028      31
   7  -1362.08892   1218.694        0.0631        -0.205      31
   8  -1362.10011   1216.036        0.0402        -0.124      23
   9  -1362.10078   1211.148        0.1474         0.057      31
  10  -1362.10375     1211.6        0.0189        -0.052      34

VASP's OSZICAR for S208, on the final 5×3×2 k-mesh:
       N       E                     dE             d eps       ncg     rms          rms(c)
DAV:   1     0.174750088262E+05    0.17475E+05   -0.34874E+05 14050   0.228E+03
DAV:   2     0.255950379569E+04   -0.14916E+05   -0.14359E+05 13440   0.113E+03
DAV:   3    -0.100763991835E+04   -0.35671E+04   -0.33511E+04 23310   0.587E+02
DAV:   4    -0.169015349726E+04   -0.68251E+03   -0.65056E+03 26050   0.318E+02
DAV:   5    -0.177752925211E+04   -0.87376E+02   -0.83034E+02 26760   0.109E+02
DAV:   6    -0.179218227711E+04   -0.14653E+02   -0.13845E+02 26160   0.347E+01    0.640E+02
DAV:   7    -0.140372616574E+04    0.38846E+03   -0.22886E+02 22710   0.672E+01    0.197E+02
DAV:   8    -0.138580204142E+04    0.17924E+02   -0.83969E+01 25420   0.271E+01    0.809E+01
DAV:   9    -0.137582677591E+04    0.99753E+01   -0.29188E+01 26500   0.181E+01    0.538E+01
DAV:  10    -0.136782432190E+04    0.80025E+01   -0.11017E+01 26330   0.182E+01    0.518E+01
DAV:  11    -0.136160432687E+04    0.62200E+01   -0.18557E+01 26240   0.295E+01    0.495E+01
DAV:  12    -0.136419518045E+04   -0.25909E+01   -0.21913E+01 26340   0.227E+01    0.345E+01
DAV:  13    -0.136346580050E+04    0.72938E+00   -0.76744E+00 23250   0.263E+01    0.194E+01
DAV:  14    -0.136372811869E+04   -0.26232E+00   -0.41273E+00 24350   0.615E+00    0.210E+01
DAV:  15    -0.136248278102E+04    0.12453E+01   -0.12127E+00 23310   0.157E+01    0.146E+01
DAV:  16    -0.136227620952E+04    0.20657E+00   -0.30747E+00 25620   0.103E+01    0.103E+01
DAV:  17    -0.136223259730E+04    0.43612E-01   -0.62059E-01 25550   0.534E+00    0.101E+01
DAV:  18    -0.136214234045E+04    0.90257E-01   -0.19809E-01 24450   0.333E+00    0.356E+00
DAV:  19    -0.136214031869E+04    0.20218E-02   -0.95228E-02 26030   0.259E+00    0.355E+00
DAV:  20    -0.136214544122E+04   -0.51225E-02   -0.65955E-02 26050   0.126E+00    0.448E+00
DAV:  21    -0.136212753187E+04    0.17909E-01   -0.16041E-02 24970   0.118E+00    0.401E+00
DAV:  22    -0.136211685672E+04    0.10675E-01   -0.35130E-02 24170   0.133E+00    0.357E+00
DAV:  23    -0.136210962422E+04    0.72325E-02   -0.22522E-02 24940   0.168E+00    0.112E+00
DAV:  24    -0.136211071558E+04   -0.10914E-02   -0.18787E-02 25280   0.715E-01    0.719E-01
DAV:  25    -0.136211020752E+04    0.50806E-03   -0.31261E-03 24960   0.364E-01    0.702E-01
DAV:  26    -0.136210993122E+04    0.27629E-03   -0.13057E-03 24920   0.259E-01    0.495E-01
DAV:  27    -0.136210988384E+04    0.47380E-04   -0.68617E-04 24070   0.157E-01    0.341E-01
DAV:  28    -0.136210990492E+04   -0.21076E-04   -0.43785E-04 22450   0.153E-01    0.220E-01
DAV:  29    -0.136210985299E+04    0.51925E-04   -0.44825E-04 23390   0.216E-01    0.154E-01
DAV:  30    -0.136210983858E+04    0.14415E-04   -0.26923E-04 20460   0.157E-01    0.192E-01
DAV:  31    -0.136210982504E+04    0.13534E-04   -0.18543E-04 18800   0.635E-02
   1 F= -.13621098E+04 E0= -.13620971E+04  d E =-.254911E-01
